# HSE06 under pressure for F2-1: Sn4B6Pb5O18

Its self-consistent runs, the preliminary ones and those for corrections included. Energies and band edges depend on the cutoff and k-points, and different programs and functionals share no zero. A gap that is reported also takes in k-points off these meshes
| Program | Functional | Cutoff (eV) | Cell | Å³/atom | k-points | Energy (eV) | Band edges on its mesh (eV) | Pressure (GPa) | Largest force (eV/Å) |
| --- | --- | --- | --- | --- | --- | --- | --- | --- | --- |
| Our DFT code | r2scan+rvv10 | 500 | Pb5Sn4B6O18 | 15.913 | 50 | −94918.71671 | 6.2212 8.3037 | −0.060 | 0.0013 |
| Our DFT code | r2scan+rvv10 | 500 | Pb5Sn4B6O18 | 16.073 | 50 | −94918.70006 | 6.0808 8.2048 | −0.419 | 0.0011 |
| Our DFT code | r2scan+rvv10 | 500 | Pb5Sn4B6O18 | 16.073 | 50 | −94918.71041 | 6.0740 8.2158 | −0.212 | 0.0019 |
| Our DFT code | r2scan+rvv10 | 500 | Pb5Sn4B6O18 | 16.073 | 50 | −94918.70691 | 6.1021 8.1897 | −0.332 | 0.0009 |
| Our DFT code | r2scan+rvv10 | 500 | Pb5Sn4B6O18 | 15.913 | 50 | −94918.71058 | 6.2345 8.3080 | −0.085 | 0.0016 |
| Our DFT code | r2scan+rvv10 | 500 | Pb5Sn4B6O18 | 15.913 | 50 | −94918.70436 | 6.2281 8.3042 | −0.043 | 0.0017 |
| Our DFT code | r2scan+rvv10 | 500 | Pb5Sn4B6O18 | 15.913 | 50 | −94918.71472 | 6.2368 8.2856 | −0.017 | 0.0012 |
| Our DFT code | r2scan+rvv10 | 500 | Pb5Sn4B6O18 | 15.598 | 50 | −94918.70713 | 6.5088 8.5024 | 0.373 | 0.0021 |
| Our DFT code | r2scan+rvv10 | 500 | Pb5Sn4B6O18 | 16.235 | 50 | −94918.70092 | 5.9383 8.1141 | −0.403 | 0.0014 |
| Our DFT code | r2scan+rvv10 | 500 | Pb5Sn4B6O18 | 15.598 | 50 | −94918.70736 | 6.5105 8.5006 | 0.372 | 0.0009 |
| Our DFT code | r2scan+rvv10 | 500 | Pb5Sn4B6O18 | 16.235 | 50 | −94918.70072 | 5.9361 8.1166 | −0.402 | 0.0016 |
| Our DFT code | hse06 | 500 | Pb5Sn4B6O18 | 15.913 | 6 | −94823.34310 | 5.8914 8.6693 |  |  |
| Our DFT code | r2scan+rvv10 | 500 | Pb5Sn4B6O18 | 15.598 | 13 | −94918.70733 | 6.4611 8.5247 |  |  |
| Our DFT code | r2scan+rvv10 | 500 | Pb5Sn4B6O18 | 15.913 | 13 | −94918.71667 | 6.1633 8.3301 |  |  |
| Our DFT code | r2scan+rvv10 | 500 | Pb5Sn4B6O18 | 16.235 | 13 | −94918.70066 | 5.8705 8.1448 |  |  |
| Our DFT code | hse06 | 500 | Pb5Sn4B6O18 | 15.598 | 6 | −94823.21148 | 6.1868 8.8601 |  |  |
| Our DFT code | hse06 | 500 | Pb5Sn4B6O18 | 15.913 | 6 | −94823.34614 | 5.8957 8.6834 |  |  |
| Our DFT code | hse06 | 500 | Pb5Sn4B6O18 | 16.235 | 6 | −94823.45102 | 5.6080 8.5167 |  |  |
